# Phonons of PbBr2 in DFT: La2CeZn3Pb3Br21

Calculated with VASP (r²SCAN+rVV10) and phonopy.

## The displacements

| Run | Atom | Displacement (Å) | Energy above the undisplaced cell (meV) | Restoring force over displacement (eV/Å²) | Electronic steps |
| --- | --- | --- | --- | --- | --- |
| 1 | Br 1 | 0.0129 0.0153 0.0000 | 0.31 | 2.424 | 11 |
| 2 | Br 1 | −0.0128 0.0000 0.0153 | 1.50 | 3.705 | 11 |
| 3 | Br 17 | 0.0129 0.0153 0.0000 | 0.29 | 3.320 | 11 |
| 4 | Br 17 | −0.0128 0.0000 0.0153 | −0.50 | 3.333 | 11 |
| 5 | Pb 33 | 0.0129 0.0153 0.0000 | 0.43 | 2.615 | 11 |
| 6 | Pb 33 | −0.0128 0.0000 0.0153 | 0.34 | 3.010 | 11 |
| 7 | Br 1 | −0.0129 −0.0153 0.0000 | 0.67 | 2.483 | 11 |
| 8 | Br 1 | 0.0128 0.0000 −0.0153 | 0.03 | 3.913 | 11 |
| 9 | Br 17 | −0.0129 −0.0153 0.0000 | 1.05 | 3.359 | 11 |
| 10 | Br 17 | 0.0128 0.0000 −0.0153 | 1.83 | 3.302 | 11 |
| 11 | Pb 33 | −0.0129 −0.0153 0.0000 | 0.62 | 2.601 | 11 |
| 12 | Pb 33 | 0.0128 0.0000 −0.0153 | 0.83 | 2.842 | 11 |

## The run that the report quotes

```
DAV:   5    -0.135877826462E+04   -0.98118E-03   -0.34024E-03   848   0.240E-01    0.452E-02
DAV:   6    -0.135877831507E+04   -0.50448E-04   -0.24097E-04   840   0.707E-02    0.198E-02
DAV:   7    -0.135877831486E+04    0.20507E-06   -0.68988E-05   928   0.449E-02    0.634E-03
DAV:   8    -0.135877832721E+04   -0.12351E-04   -0.22328E-05   720   0.177E-02    0.421E-03
DAV:   9    -0.135877833148E+04   -0.42681E-05   -0.13724E-06   368   0.506E-03    0.216E-03
DAV:  10    -0.135877833460E+04   -0.31206E-05   -0.10343E-06   368   0.751E-03    0.547E-04
DAV:  11    -0.135877833538E+04   -0.77895E-06   -0.75115E-07   368   0.528E-03
   1 F= -.13587783E+04 E0= -.13587783E+04  d E =-.199581E-67
```

```
  FREE ENERGIE OF THE ION-ELECTRON SYSTEM (eV)
  ---------------------------------------------------
  free  energy   TOTEN  =     -1358.77833538 eV

  energy  without entropy=    -1358.77833538  energy(sigma->0) =    -1358.77833538
 POSITION                                       TOTAL-FORCE (eV/Angst)
 -----------------------------------------------------------------------------------
     -3.85829      8.28720      1.53536        -0.035124      0.000000      0.023946
     -3.87112      3.55166      1.55070         0.013020      0.000709     -0.037088
      4.14092      8.28720      1.55070         0.014110     -0.000000     -0.037033
     -3.87112     13.02275      1.55070         0.013020     -0.000709     -0.037088
     -4.14092      5.91943      8.03330        -0.013248     -0.000123      0.036812
    -12.15296     10.65498      8.03330        -0.015120      0.003942      0.034429
     -4.14092     15.39052      8.03330        -0.015120     -0.003942      0.034429
     -4.14092     10.65498      8.03330        -0.013248      0.000123      0.036812
     -7.87714      8.28720      3.24130         0.015506     -0.000000      0.036041
      0.13490     13.02275      3.24130         0.014005     -0.000097      0.036885
      0.13490      8.28720      3.24130         0.013752     -0.000000      0.037339
      0.13490      3.55166      3.24130         0.014005      0.000097      0.036885
     -8.14694     15.39052      6.34270        -0.013328     -0.000692     -0.037157
     -8.14694     10.65498      6.34270        -0.012236      0.000801     -0.037997
     -8.14694      5.91943      6.34270        -0.012236     -0.000801     -0.037997
     -0.13490     10.65498      6.34270        -0.013328      0.000692     -0.037157
     -5.14322      5.91943      4.03122         0.033507      0.007442      0.093220
      2.86882     10.65498      4.03122         0.029239      0.000447      0.100831
     -5.14322     15.39052      4.03122         0.029239     -0.000447      0.100831
     -5.14322     10.65498      4.03122         0.033507     -0.007442      0.093220
     -2.86882      8.28720      5.55278        -0.029937     -0.000000     -0.102567
     -2.86882      3.55166      5.55278        -0.029659      0.000270     -0.100990
    -10.88086      8.28720      5.55278        -0.031276     -0.000000     -0.107605
     -2.86882     13.02275      5.55278        -0.029659     -0.000270     -0.100990
     -1.13720      5.91943      0.76078         0.035332     -0.006033     -0.101777
     -1.13720      1.18389      0.76078         0.030745     -0.000253     -0.100572
     -1.13720     15.39052      0.76078         0.030745      0.000253     -0.100572
     -1.13720     10.65498      0.76078         0.035332      0.006033     -0.101777
     -6.87484      8.28720      8.82322        -0.023174     -0.000000      0.102227
     -6.87484      3.55166      8.82322        -0.028183     -0.004005      0.102506
     -6.87484     17.75829      8.82322        -0.029138     -0.000000      0.102165
     -6.87484     13.02275      8.82322        -0.028183      0.004005      0.102506
     -2.12869      8.28720      8.72919         0.006564     -0.000000      0.023562
    -10.14073     13.02275      8.72919         0.007430     -0.002092      0.022682
    -10.14073      8.28720      8.72919         0.029087     -0.000000     -0.006458
    -10.14073      3.55166      8.72919         0.007430      0.002092      0.022682
      2.12869     15.39052      0.85481        -0.006508     -0.003588     -0.027869
      2.12869     10.65498      0.85481        -0.009370     -0.002187     -0.023028
      2.12869      5.91943      0.85481        -0.009370      0.002187     -0.023028
     -5.88335     10.65498      0.85481        -0.006508      0.003588     -0.027869
     -6.13471      8.28720      5.64680         0.005684     -0.000000     -0.018905
     -6.13471      3.55166      5.64680         0.006648     -0.001788     -0.021614
      1.87733      8.28720      5.64680         0.009776     -0.000000     -0.023399
     -6.13471     13.02275      5.64680         0.006648      0.001788     -0.021614
     -1.87733      5.91943      3.93719        -0.006187     -0.001227      0.021846
     -9.88937     10.65498      3.93719        -0.009003     -0.001165      0.024225
     -1.87733     15.39052      3.93719        -0.009003      0.001165      0.024225
     -1.87733     10.65498      3.93719        -0.006187      0.001227      0.021846
 -----------------------------------------------------------------------------------
    total drift:                                0.000072      0.000017     -0.000116
```

## Frequencies at the wave vectors that the supercell holds, in THz

(0.250, 0.500, 0.500): 0.73 0.73 0.91 0.91 1.13 1.13 1.16 1.16 1.58 1.58 1.69 1.69 2.01 2.01 2.24 2.24 2.42 2.42 2.44 2.44 2.71 2.71 2.89 2.89 3.22 3.22 3.37 3.37 3.52 3.52 3.91 3.91 4.02 4.02 4.24 4.24

(0.500, 0.000, 0.000): 0.98 0.98 1.01 1.01 1.15 1.15 1.42 1.42 1.73 1.73 1.76 1.76 2.04 2.04 2.08 2.08 2.49 2.49 2.57 2.57 2.71 2.71 2.92 2.92 3.01 3.01 3.11 3.11 3.36 3.36 3.71 3.71 4.02 4.02 4.20 4.20
